# Charges and bonding: Be6Si2SeCl24, polymorph S10

Calculated with VASP (r²SCAN+rVV10, r²SCAN and HSE06).

The nominal charges in Be6Si2SeCl24 are Be +2, Si +4, Se +4 and Cl -1.

Charges and bonding of Be6Si2SeCl24 in polymorph S10
Structure: S10 (P1), 33 atoms
Method: Bader basins of the density in r²SCAN with rVV10, by critic2

Bader charges (e) and basin volumes (Å³), as each element's mean (± is the change with lighter settings and to HSE06, and at least 0.01)
Be: +1.70 ± 0.02, nominal charge +2, volume 1.9
Si: +2.91 ± 0.02, nominal charge +4, volume 4.6
Se: +1.31 ± 0.04, nominal charge +4, volume 15.7
Cl: -0.72 ± 0.01, nominal charge -1, volume 32.1, sites from -0.85 to -0.24
Nominal charges are assumed with the formula, for every polymorph alike, and need not be this structure's oxidation states

Hirshfeld charges (e), as each element's mean
Be +0.12, Si +0.29, Se +0.42, Cl -0.07

Least density on the line between neighbours (e/Å³), as a mean, with their mean distance and the ELF there
Si–Cl: 0.77 at 2.02 Å, ELF 0.85
Se–Cl: 0.75 at 2.25 Å, ELF 0.68
Be–Cl: 0.37 at 2.03 Å, ELF 0.64
Only the outer shell of Be and Si counts in this ELF, which raises it beside those elements even where a bond is ionic. A high value there doesn't show covalent bonding.

Range of the smooth density's electrostatic energy at the nuclei, among each element's sites (eV; not core levels: no exchange, correlation or one-centre terms)
Be 0.07, Si 0.12, Se 0.00, Cl 1.75

Wall time and hardware
Rough PBE steps, only to start the orbitals (for the charges), in VASP at 600 eV, 33 atoms of S10 (P1), 8 k-points, 128 bands: 97 s on 16 CPU cores (Intel(R) Xeon(R) Processor)
r²SCAN+rVV10, self-consistent (for the charges), in VASP at 600 eV, 33 atoms of S10 (P1), 8 k-points, 128 bands: 208 s on 16 CPU cores (Intel(R) Xeon(R) Processor)
r²SCAN+rVV10, ELF of converged orbitals (for the charges), in VASP at 600 eV, 33 atoms of S10 (P1), 8 k-points, 128 bands: 8 s on 16 CPU cores (Intel(R) Xeon(R) Processor)
Rough PBE steps, only to start the orbitals (for the charges' error bars), in VASP at 500 eV, 33 atoms of S10 (P1), 4 k-points, 127 bands: 113 s on 16 CPU cores (Intel(R) Xeon(R) Processor)
r²SCAN, self-consistent (for the charges' error bars), in VASP at 500 eV, 33 atoms of S10 (P1), 4 k-points, 127 bands: 168 s on 16 CPU cores (Intel(R) Xeon(R) Processor)
HSE06, self-consistent from converged r²SCAN orbitals (for the charges' error bars), in VASP at 500 eV, 33 atoms of S10 (P1), 4 k-points, 104 bands: 641 s on 16 CPU cores (Intel(R) Xeon(R) Processor)
Bader basins in critic2, 33 atoms of S10 (P1), grid 90×144×216: 8.9 s with 16 CPU threads (Intel(R) Xeon(R) Processor)
Hirshfeld charges in critic2, 33 atoms of S10 (P1), grid 90×144×216: 13.5 s with 16 CPU threads (Intel(R) Xeon(R) Processor)
